# Carrier masses: CsNa5O3, polymorph S3

The nominal charges in CsNa5O3 are Cs +1, Na +1 and O -2.

Band edges (VASP, r²SCAN with spin–orbit coupling; interpolated by BoltzTraP2)
| State | Share that it stands for at 300 K | k-points | Valence top (eV) | Conduction bottom (eV) | Gap (eV) | Fit's miss at held-out points (meV) |
| --- | --- | --- | --- | --- | --- | --- |
| S3 | 1.00 | 215 | 1.458 | 3.445 | 1.987 | 0.6 |
| S2 | 0.00 | 189 | 1.461 | 3.485 | 2.024 | 1.1 |

Shares
S2 has no share of its own, and was run because its static energy is the polymorph's lowest.

Effective masses at 300 K and a net doping of 10¹⁷ per cm³, in mₑ (BoltzTraP2; the conductivity mass is the harmonic mean of three perpendicular axes; k and [u v w], a lattice direction within 8°, refer to the cell that was run, which may be oblique and unlike the conventional one, and directions in round brackets are Cartesian in its frame; ± is the largest change with a tenth of the k-points left out)
| State | Carriers | Edge's character in the run that relaxed the cell | Edge at k | Valleys there, with spin | Band's width (eV) | Conductivity mass | Lightest | Heaviest | Density-of-states mass |
| --- | --- | --- | --- | --- | --- | --- | --- | --- | --- |
| S3 | holes | O p 98% | (0, 0, 0) | 14 | 0.09 | over 30 | 20 along (0.95, −0.31, 0.00) | over 30 along [0 0 1] | flat |
| S3 | electrons | Cs s 54%, Cs p 27% | (0, 0, 0) | 2 | 1.21 | 0.784 ± 0.001 | 0.53 along [2 1 0] | 16 along [0 0 1] | 0.82 |
| S2 | holes | O p 98% | (0, 0, 0.5) | 2 | 0.09 | over 30 | 21 along [−1 2 0] | over 30 along [0 0 1] | flat |
| S2 | electrons | Cs s 54%, Cs p 26% | (0, 0, 0) | 2 | 1.19 | 0.775 ± 0.001 | 0.53 along [−2 −1 0] | 16 along [0 0 1] | 0.81 |

The undoped crystal, with the gap for atoms at rest (for S3, widened by 1.99 eV, as the dielectric-dependent hybrid of r²SCAN widens it; for S2, widened by 2.00 eV, as the dielectric-dependent hybrid of r²SCAN widens it)
| State | T (K) | Gap (eV) | N_c (per cm³) | N_v (per cm³) | Carriers of each kind (per cm³) |
| --- | --- | --- | --- | --- | --- |
| S3 | 300 | 3.98 | 1.9×10¹⁹ | 4.3×10²¹ | 1.1×10⁻¹³ |
| S3 | 600 | 3.98 | 4.4×10¹⁹ | 9.7×10²¹ | 13000 |
| S3 | 900 | 3.98 | 7.2×10¹⁹ | 1.5×10²² | 7.7×10⁹ |
| S2 | 300 | 4.02 | 1.8×10¹⁹ | 4.4×10²¹ | 4.7×10⁻¹⁴ |
| S2 | 600 | 4.02 | 4.3×10¹⁹ | 9.9×10²¹ | 8500 |
| S2 | 900 | 4.02 | 7.1×10¹⁹ | 1.5×10²² | 5.8×10⁹ |

The doped crystal at 300 K with one time between collisions (none for a conductivity mass over 3, and no Hall factor across an axis with such a mass)
| State | Carriers | Hall factor at 10¹⁷, for a field along the lightest, middle and heaviest axes |
| --- | --- | --- |
| S3 | electrons | none, none, 1.00 |
| S2 | electrons | none, none, 1.00 |

No mobility from the Boltzmann equation
For holes in S3 and S2: The holes' conductivity mass is over 3 electron masses, so they would go only about an atomic spacing between collisions, and band transport doesn't describe them.
For electrons in S3 and S2: It would need the static permittivity and the elastic constants of each such cell from DFT.

Wall time and hardware
VASP, r²SCAN with spin–orbit coupling, the density and the bands at 189 k-points, with their fit; 18 atoms; 16425 s on 16 CPUs (Intel Xeon)
BoltzTraP2, four fits of the bands with their transport sums; 18 atoms; 421 s on 4 CPUs (Intel Xeon)
BoltzTraP2, one fit with the sums for the Hall factor; 18 atoms; 390 s on 16 CPUs (Intel Xeon)
